# A molecule's splitting by DFT for S1: BaTi4Ge8

Its self-consistent runs, the preliminary ones and those for corrections included. Energies and band edges depend on the cutoff and k-points, and different programs and functionals share no zero. A gap that is reported also takes in k-points off these meshes
| Program | Functional | Cutoff (eV) | Cell | Å³/atom | k-points | Energy (eV) | Band edges on its mesh (eV) | Pressure (GPa) | Largest force (eV/Å) |
| --- | --- | --- | --- | --- | --- | --- | --- | --- | --- |
| Our DFT code | r2scan | 500 | Ba2Ti8Ge16 | 18.459 | 12 | −100822.42898 |  | 1.024 | 0.1283 |
| Our DFT code | r2scan | 500 | Ba2Ti8Ge16 | 18.675 | 27 | −100822.43481 |  | 0.004 | 0.0054 |
| Our DFT code | r2scan | 500 | Ba2Ti8Ge16 | 18.675 | 64 | −100822.44034 |  | 0.007 | 0.0270 |
| Our DFT code | r2scan | 500 | Ba2Ge16Ti8 | 33.489 | 18 | −100820.53499 |  | −0.008 | 0.1002 |
| Our DFT code | r2scan | 500 | Ba2Ge16Ti8 | 33.489 | 18 | −100820.53420 |  | −0.037 | 0.0877 |
| Our DFT code | r2scan | 500 | Ba2Ge16Ti8 | 33.489 | 18 | −100820.53450 |  | −0.031 | 0.1001 |
| Our DFT code | r2scan | 500 | C1O2 | 650.000 | 1 | −1387.52014 | −9.2876 −0.2810 | 0.000 | 0.0032 |
| Our DFT code | r2scan | 500 | Ba4Ge32Ti16C1O2 | 31.662 | 10 | −203028.84950 |  | −0.212 | 0.8072 |
| Our DFT code | r2scan | 500 | Ba4Ge32Ti16 | 33.489 | 7 | −201641.09129 |  | −0.035 | 0.1094 |
| Our DFT code | r2scan | 500 | Ba4Ge32Ti16C1O2 | 31.662 | 10 | −203028.79511 |  | −0.184 | 0.7850 |
| Our DFT code | r2scan | 500 | Ba4Ge32Ti16C1O2 | 31.662 | 10 | −203028.84211 |  | −0.176 | 0.6287 |
| Our DFT code | r2scan | 500 | Ba4Ge32Ti16C1O2 | 31.662 | 10 | −203028.69126 |  | −0.282 | 0.6206 |
| Our DFT code | r2scan | 500 | Ba4Ge32Ti16 | 33.489 | 7 | −201641.08880 |  | −0.040 | 0.0970 |
| Our DFT code | r2scan | 500 | Ba4Ge32Ti16C1O2 | 31.662 | 10 | −203028.67653 |  | −0.277 | 0.5432 |
| Our DFT code | r2scan | 500 | Ba4Ge32Ti16C1O2 | 31.662 | 10 | −203028.81976 |  | −0.171 | 0.3860 |
| Our DFT code | r2scan | 500 | Ba4Ge32Ti16C1O2 | 31.662 | 10 | −203028.83680 |  | −0.197 | 0.5999 |
| Our DFT code | r2scan | 500 | Ba4Ge32Ti16C1O2 | 31.662 | 10 | −203028.84444 |  | −0.194 | 0.1300 |
| Our DFT code | r2scan | 500 | Ba4Ge32Ti16C1O2 | 31.662 | 10 | −203028.85208 |  | −0.214 | 0.1445 |
| Our DFT code | r2scan | 500 | Ba4Ge32Ti16C1O2 | 31.662 | 10 | −203028.85581 |  | −0.219 | 0.2013 |
| Our DFT code | r2scan | 500 | Ba4Ge32Ti16C1O2 | 31.662 | 10 | −203028.85743 |  | −0.215 | 0.1121 |
| Our DFT code | r2scan | 500 | Ba4Ge32Ti16C1O2 | 31.662 | 10 | −203028.90724 |  | −0.138 | 0.6566 |
| Our DFT code | r2scan | 500 | Ba4Ge32Ti16C1O2 | 31.662 | 10 | −203029.09648 |  | −0.155 | 0.4404 |
| Our DFT code | r2scan | 500 | Ba4Ge32Ti16C1O2 | 31.662 | 10 | −203029.12927 |  | −0.199 | 0.3233 |
| Our DFT code | r2scan | 500 | Ba4Ge32Ti16C1O2 | 31.662 | 10 | −203029.13670 |  | −0.215 | 0.2753 |
| Our DFT code | r2scan | 500 | Ba4Ge32Ti16C1O2 | 31.662 | 10 | −203029.13464 |  | −0.219 | 0.2205 |
| Our DFT code | r2scan | 500 | Ba4Ge32Ti16C1O2 | 31.662 | 10 | −203028.81442 |  | −0.155 | 0.1481 |
| Our DFT code | r2scan | 500 | Ba4Ge32Ti16C1O2 | 31.662 | 10 | −203028.83858 |  | −0.166 | 0.2407 |
| Our DFT code | r2scan | 500 | Ba4Ge32Ti16C1O2 | 31.662 | 10 | −203028.84523 |  | −0.164 | 0.2098 |
| Our DFT code | r2scan | 500 | Ba4Ge32Ti16C1O2 | 31.662 | 10 | −203028.85369 |  | −0.180 | 0.7076 |
| Our DFT code | r2scan | 500 | Ba4Ge32Ti16C1O2 | 31.662 | 10 | −203028.85907 |  | −0.154 | 0.4183 |
| Our DFT code | r2scan | 500 | Ba4Ge32Ti16C1O2 | 31.662 | 10 | −203028.86618 |  | −0.115 | 0.1296 |
| Our DFT code | r2scan | 500 | Ba4Ge32Ti16C1O2 | 31.662 | 10 | −203028.86925 |  | −0.143 | 0.3627 |
| Our DFT code | r2scan | 500 | Ba4Ge32Ti16C1O2 | 31.662 | 10 | −203028.87144 |  | −0.137 | 0.1305 |
| Our DFT code | r2scan | 500 | Ba4Ge32Ti16C1O2 | 31.662 | 10 | −203028.87241 |  | −0.138 | 0.1276 |
| Our DFT code | r2scan | 500 | Ba4Ge32Ti16C1O2 | 31.662 | 10 | −203028.89497 |  | −0.110 | 0.2316 |
| Our DFT code | r2scan | 500 | Ba4Ge32Ti16C1O2 | 31.662 | 10 | −203029.02696 |  | −0.153 | 0.3159 |
| Our DFT code | r2scan | 500 | Ba4Ge32Ti16C1O2 | 31.662 | 10 | −203029.05643 |  | −0.178 | 0.2408 |
| Our DFT code | r2scan | 500 | Ba4Ge32Ti16C1O2 | 31.662 | 10 | −203029.07336 |  | −0.184 | 0.2312 |
| Our DFT code | r2scan | 500 | Ba4Ge32Ti16C1O2 | 31.662 | 10 | −203029.08105 |  | −0.164 | 0.5209 |
| Our DFT code | r2scan | 500 | Ba4Ge32Ti16C1O2 | 31.662 | 10 | −203029.09219 |  | −0.182 | 0.2246 |
| Our DFT code | r2scan | 500 | Ba4Ge32Ti16C1O2 | 31.662 | 10 | −203029.09613 |  | −0.204 | 0.2473 |
| Our DFT code | r2scan | 500 | Ba4Ge32Ti16C1O2 | 31.662 | 10 | −203029.10191 |  | −0.203 | 0.2348 |
| Our DFT code | r2scan | 500 | Ba4Ge32Ti16C1O2 | 31.662 | 10 | −203029.11245 |  | −0.212 | 0.2278 |
| Our DFT code | r2scan | 500 | Ba4Ge32Ti16C1O2 | 31.662 | 10 | −203029.11980 |  | −0.212 | 0.2241 |
| Our DFT code | r2scan | 500 | Ba4Ge32Ti16C1O2 | 31.662 | 10 | −203028.77166 |  | −0.164 | 1.0056 |
| Our DFT code | r2scan | 500 | Ba4Ge32Ti16C1O2 | 31.662 | 10 | −203028.78068 |  | −0.138 | 0.3480 |
| Our DFT code | r2scan | 500 | Ba4Ge32Ti16C1O2 | 31.662 | 10 | −203028.79130 |  | −0.163 | 0.3537 |
| Our DFT code | r2scan | 500 | Ba4Ge32Ti16C1O2 | 31.662 | 10 | −203028.80299 |  | −0.159 | 0.1613 |
| Our DFT code | r2scan | 500 | Ba4Ge32Ti16C1O2 | 31.662 | 10 | −203028.81309 |  | −0.205 | 0.9605 |
| Our DFT code | r2scan | 500 | Ba4Ge32Ti16C1O2 | 31.662 | 10 | −203028.82221 |  | −0.186 | 0.3961 |
| Our DFT code | r2scan | 500 | Ba4Ge32Ti16C1O2 | 31.662 | 10 | −203028.83120 |  | −0.174 | 0.1189 |
| Our DFT code | r2scan | 500 | Ba4Ge32Ti16C1O2 | 31.662 | 10 | −203028.84016 |  | −0.223 | 0.4732 |
| Our DFT code | r2scan | 500 | Ba4Ge32Ti16C1O2 | 31.662 | 10 | −203028.84594 |  | −0.222 | 0.2397 |
| Our DFT code | r2scan | 500 | Ba4Ge32Ti16C1O2 | 31.662 | 10 | −203028.85071 |  | −0.224 | 0.2063 |
| Our DFT code | r2scan | 500 | Ba4Ge32Ti16C1O2 | 31.662 | 10 | −203028.85326 |  | −0.226 | 0.1230 |
| Our DFT code | r2scan | 500 | Ba4Ge32Ti16C1O2 | 31.662 | 10 | −203028.85501 |  | −0.229 | 0.1164 |
| Our DFT code | r2scan | 500 | Ba4Ge32Ti16C1O2 | 31.662 | 10 | −203028.89364 |  | −0.130 | 1.1055 |
| Our DFT code | r2scan | 500 | Ba4Ge32Ti16C1O2 | 31.662 | 10 | −203028.98758 |  | −0.134 | 0.6647 |
| Our DFT code | r2scan | 500 | Ba4Ge32Ti16C1O2 | 31.662 | 10 | −203029.08623 |  | −0.160 | 0.3331 |
| Our DFT code | r2scan | 500 | Ba4Ge32Ti16C1O2 | 31.662 | 10 | −203029.10485 |  | −0.197 | 0.2677 |
| Our DFT code | r2scan | 500 | Ba4Ge32Ti16C1O2 | 31.662 | 10 | −203029.11023 |  | −0.200 | 0.3274 |
| Our DFT code | r2scan | 500 | Ba4Ge32Ti16C1O2 | 31.662 | 10 | −203029.10970 |  | −0.207 | 0.2201 |
| Our DFT code | r2scan | 500 | Ba4Ge32Ti16C1O2 | 31.662 | 10 | −203029.11186 |  | −0.211 | 0.2270 |
| Our DFT code | r2scan | 500 | Ba4Ge32Ti16C1O2 | 31.662 | 10 | −203028.63776 |  | −0.051 | 0.2930 |
| Our DFT code | r2scan | 500 | Ba4Ge32Ti16C1O2 | 31.662 | 10 | −203028.65559 |  | −0.075 | 0.5567 |
| Our DFT code | r2scan | 500 | Ba4Ge32Ti16C1O2 | 31.662 | 10 | −203028.69006 |  | −0.047 | 0.4493 |
| Our DFT code | r2scan | 500 | Ba4Ge32Ti16C1O2 | 31.662 | 10 | −203028.75118 |  | −0.122 | 0.7294 |
| Our DFT code | r2scan | 500 | Ba4Ge32Ti16C1O2 | 31.662 | 10 | −203028.71801 |  | −0.134 | 0.6335 |
| Our DFT code | r2scan | 500 | Ba4Ge32Ti16C1O2 | 31.662 | 10 | −203028.78510 |  | −0.251 | 0.8216 |
| Our DFT code | r2scan | 500 | Ba4Ge32Ti16C1O2 | 31.662 | 10 | −203028.68037 |  | −0.233 | 1.1340 |
| Our DFT code | r2scan | 500 | Ba4Ge32Ti16C1O2 | 31.662 | 10 | −203028.94449 |  | −0.232 | 0.9615 |
| Our DFT code | r2scan | 500 | Ba4Ge32Ti16C1O2 | 31.662 | 10 | −203029.09383 |  | −0.179 | 0.6735 |
| Our DFT code | r2scan | 500 | Ba4Ge32Ti16C1O2 | 31.662 | 10 | −203029.12961 |  | −0.196 | 0.7705 |
| Our DFT code | r2scan | 500 | Ba4Ge32Ti16C1O2 | 31.662 | 10 | −203029.06302 |  | −0.149 | 0.5324 |
| Our DFT code | r2scan | 500 | Ba4Ge32Ti16C1O2 | 31.662 | 10 | −203028.98997 |  | −0.260 | 0.5179 |
| Our DFT code | r2scan | 500 | Ba4Ge32Ti16C1O2 | 31.662 | 10 | −203029.03131 |  | −0.193 | 0.4881 |
| Our DFT code | r2scan | 500 | Ba4Ge32Ti16C1O2 | 31.662 | 10 | −203029.05084 |  | −0.195 | 0.3531 |
| Our DFT code | r2scan | 500 | Ba4Ge32Ti16C1O2 | 31.662 | 7 | −203029.64734 |  | −0.191 | 0.5226 |
| Our DFT code | r2scan | 500 | Ba4Ge32Ti16C1O2 | 31.662 | 7 | −203028.94818 |  | −0.208 | 0.5853 |
| Our DFT code | r2scan | 500 | Ba4Ge32Ti16C1O2 | 31.662 | 7 | −203029.61512 |  | −0.180 | 0.3201 |
| Our DFT code | r2scan | 500 | Ba4Ge32Ti16C1O2 | 31.662 | 7 | −203029.64041 |  | −0.189 | 0.4657 |
| Our DFT code | r2scan | 500 | Ba4Ge32Ti16C1O2 | 31.662 | 10 | −203029.45510 |  | −0.068 | 0.3046 |
| Our DFT code | r2scan | 500 | Ba4Ge32Ti16C1O2 | 31.662 | 7 | −203029.66579 |  | −0.113 | 0.1132 |
| Our DFT code | r2scan | 500 | Ba4Ge32Ti16C1O2 | 31.662 | 7 | −203029.66599 |  | −0.112 | 0.1132 |
| Our DFT code | r2scan | 500 | Ba4Ge32Ti16C1O2 | 31.662 | 10 | −203029.15185 |  | −0.148 | 0.1198 |
| Our DFT code | r2scan | 500 | Ba4Ge32Ti16C1O2 | 31.662 | 20 | −203028.83557 |  | −0.135 | 0.1193 |
| Our DFT code | r2scan | 500 | Ba4Ge32Ti16 | 33.489 | 13 | −201641.10579 |  | −0.038 | 0.0938 |
| Our DFT code | r2scan | 500 | Ba4Ge32Ti16 | 33.489 | 10 | −201641.09211 |  | −0.038 | 0.1094 |
| Our DFT code | r2scan | 500 | Ba4Ge32Ti16C1O2 | 31.662 | 13 | −203029.64434 |  | −0.110 | 0.0924 |
| Our DFT code | r2scan | 500 | Ba4Ge32Ti16 | 33.489 | 7 | −201641.09211 |  | −0.039 | 0.1094 |
| Our DFT code | r2scan | 500 | Ba4Ge32Ti16C1O2 | 31.662 | 20 | −203029.11257 |  | −0.145 | 0.1141 |
